# Thermodynamic integration for LiAlBr4: LiScAlPbBr9

Its self-consistent runs, the preliminary ones and those for corrections included. Energies and band edges depend on the cutoff and k-points, and different programs and functionals share no zero
| Program | Functional | Cutoff (eV) | Cell | Å³/atom | k-points | Energy (eV) | Pressure (GPa) | Largest force (eV/Å) |
| --- | --- | --- | --- | --- | --- | --- | --- | --- |
| VASP | r2scan+rvv10 | 600 | Li4Al4Br16 | 28.056 | 8 | −286.74352 | 0.008 | 0.0119 |
| VASP | r2scan+rvv10 | 600 | Li8Al8Br32 | 33.704 | 4 | −564.68225 | 0.771 | 2.9391 |
| VASP | r2scan+rvv10 | 600 | Li8Al8Br32 | 35.516 | 4 | −565.45521 | −0.016 | 2.1617 |
| VASP | r2scan+rvv10 | 600 | Li8Al8Br32 | 38.456 | 4 | −562.34043 | −0.108 | 3.0792 |
| VASP | r2scan+rvv10 | 600 | Li8Al8Br32 | 28.779 | 4 | −572.04786 | 0.289 | 1.7554 |
| VASP | r2scan+rvv10 | 600 | Li8Al8Br32 | 40.265 | 4 | −561.25535 | −0.725 | 2.8348 |
| VASP | r2scan+rvv10 | 600 | Li8Al8Br32 | 36.204 | 4 | −564.36051 | 0.100 | 3.5847 |
| VASP | r2scan+rvv10 | 600 | Li8Al8Br32 | 33.088 | 4 | −568.11777 | 0.785 | 2.0975 |
| VASP | r2scan+rvv10 | 600 | Li8Al8Br32 | 30.395 | 4 | −569.97427 | −0.023 | 1.7378 |
| VASP | r2scan+rvv10 | 600 | Li8Al8Br32 | 40.329 | 4 | −563.35829 | −0.375 | 3.0527 |
| VASP | r2scan+rvv10 | 600 | Li8Al8Br32 | 30.034 | 4 | −570.94923 | 0.275 | 2.2600 |
| VASP | r2scan+rvv10 | 600 | Li8Al8Br32 | 28.953 | 4 | −571.94754 | 0.025 | 0.9746 |
| VASP | r2scan+rvv10 | 600 | Li8Al8Br32 | 29.910 | 4 | −571.00672 | −0.043 | 2.2808 |
| VASP | r2scan+rvv10 | 600 | Li8Al8Br32 | 38.440 | 4 | −558.82235 | −0.186 | 4.0055 |
